# The removal of an element for S1: MgTiH2N

Its self-consistent runs, the preliminary ones and those for corrections included. Energies and band edges depend on the cutoff and k-points, and different programs and functionals share no zero
| Program | Functional | Cutoff (eV) | Cell | Å³/atom | k-points | Energy (eV) | Pressure (GPa) | Largest force (eV/Å) |
| --- | --- | --- | --- | --- | --- | --- | --- | --- |
| VASP | r2scan+rvv10 (spin) | 500 | Ti12N12H24 | 9.892 | 6 | −399.78487 |  | 0.3488 |
| VASP | r2scan+rvv10 | 600 | Ti12N12H24 | 9.940 | 16 | −400.25157 | 0.007 | 0.0082 |
| VASP | r2scan+rvv10 | 600 | Ti12N12H24 | 9.940 | 26 | −400.25258 | −0.030 | 0.0081 |
| VASP | r2scan+rvv10 (spin) | 500 | Ti12N12H24 | 11.087 | 6 | −363.77012 |  | 6.8863 |
| VASP | r2scan+rvv10 (spin) | 600 | Ti12N12H24 | 14.797 | 7 | −388.04663 | −0.593 | 2.7443 |
| VASP | r2scan+rvv10 (spin) | 600 | Ti12N12H24 | 11.828 | 7 | −394.94261 | 1.596 | 2.8739 |
| VASP | r2scan+rvv10 (spin) | 600 | Ti12N12H24 | 9.995 | 7 | −403.87189 | −0.229 | 0.4124 |
| VASP | r2scan+rvv10 (spin) | 600 | Ti12N12H24 | 8.995 | 8 | −405.41313 | −0.862 | 0.4951 |
| VASP | r2scan+rvv10 (spin) | 600 | Ti12N12H24 | 8.892 | 9 | −405.65445 | 0.012 | 0.0099 |
| VASP | r2scan+rvv10 (spin) | 600 | Ti12N12H24 | 8.881 | 9 | −405.65487 | 0.033 | 0.0239 |
| VASP | r2scan+rvv10 | 600 | Ti12N12H24 | 8.877 | 18 | −405.65282 | 0.012 | 0.0143 |
| VASP | r2scan+rvv10 | 600 | Ti12N12H24 | 9.999 | 18 | −400.25147 | −0.007 | 0.0074 |
| VASP | r2scan+rvv10 | 600 | Ti12N12H24 | 8.872 | 41 | −405.65115 | −0.004 | 0.0183 |
| VASP | r2scan+rvv10 (spin) | 500 | H2 | 11.780 | 30 | −6.81535 |  | 0.0908 |
| VASP | r2scan+rvv10 | 600 | H2 | 12.342 | 18 | −6.82594 | −0.005 | 0.0026 |
| VASP | r2scan+rvv10 | 600 | H2 | 92.853 | 18 | −6.81724 | 0.263 | 0.1970 |
| VASP | r2scan+rvv10 | 600 | H2 | 9.977 | 6 | −6.82717 | 0.030 | 0.0176 |
| VASP | r2scan+rvv10 | 600 | H2 | 13.197 | 22 | −6.82567 | −0.000 | 0.0004 |
| VASP | r2scan+rvv10 | 600 | H2 | 12.290 | 18 | −6.82590 | 0.002 | 0.0013 |
| VASP | r2scan+rvv10 | 600 | H2 | 12.290 | 75 | −6.82583 | −0.182 | 0.0012 |
| VASP | r2scan+rvv10 (spin) | 500 | Ti1N1 | 9.537 | 16 | −27.94868 |  | 0.0000 |
| VASP | r2scan+rvv10 | 600 | Ti1N1 | 9.415 | 47 | −27.94962 | 0.176 | 0.0000 |
| VASP | r2scan+rvv10 (spin) | 500 | Ti1N1 | 9.415 | 84 | −27.94027 |  | 0.0000 |
| VASP | r2scan+rvv10 | 500 | Ti1N1 | 9.415 | 84 | −27.94027 |  | 0.0000 |
| VASP | r2scan+rvv10 | 600 | Ti1N1 | 9.415 | 195 | −27.94823 | 0.200 | 0.0000 |
| VASP | r2scan+rvv10 (spin) | 500 | Ti12N12H24 | 11.033 | 10 | −406.00683 |  | 0.5210 |
| VASP | r2scan+rvv10 (spin) | 600 | Ti12N12H24 | 9.096 | 10 | −406.72513 | 0.522 | 0.3988 |
| VASP | r2scan+rvv10 (spin) | 600 | Ti12N12H24 | 8.638 | 11 | −406.80568 | 0.017 | 0.0747 |
| VASP | r2scan+rvv10 (spin) | 600 | Ti12N12H24 | 8.634 | 14 | −406.80356 | 0.002 | 0.0225 |
| VASP | r2scan+rvv10 (spin) | 600 | Ti12N12H24 | 8.640 | 14 | −406.80345 | 0.037 | 0.0396 |
| VASP | r2scan+rvv10 (spin) | 500 | Ti12N12H24 | 8.872 | 6 | −405.42943 |  | 0.0892 |
| VASP | r2scan+rvv10 | 600 | Ti12N12H24 | 8.851 | 9 | −405.66039 | 0.009 | 0.0111 |
| VASP | r2scan+rvv10 | 600 | Ti12N12H24 | 8.872 | 41 | −405.65114 | −0.056 | 0.0195 |
